# A molecule's splitting by DFT for F3-1: Th4Sc2Pd2O13

Its self-consistent runs, the preliminary ones and those for corrections included. Energies and band edges depend on the cutoff and k-points, and different programs and functionals share no zero. A gap that is reported also takes in k-points off these meshes
| Program | Functional | Cutoff (eV) | Cell | Å³/atom | k-points | Energy (eV) | Band edges on its mesh (eV) | Pressure (GPa) | Largest force (eV/Å) |
| --- | --- | --- | --- | --- | --- | --- | --- | --- | --- |
| Our DFT code | r2scan | 500 | Pd2Sc2Th4O13 | 13.325 | 13 | −78658.52331 | 11.8421 14.1921 | 1.270 | 0.0250 |
| Our DFT code | r2scan | 500 | Pd2Sc2Th4O13 | 13.436 | 13 | −78658.53350 | 11.7075 14.0502 | −0.003 | 0.0028 |
| Our DFT code | r2scan | 500 | Pd2Sc2Th4O13 | 13.436 | 48 | −78658.53354 | 11.7109 14.0642 | −0.003 | 0.0028 |
| Our DFT code | r2scan | 500 | O13Th4Sc2Pd2 | 37.171 | 6 | −78653.45478 | 1.1898 3.5447 | −1.833 | 0.0088 |
| Our DFT code | r2scan | 500 | H2 | 975.000 | 1 | −31.89127 | −10.8019 0.0807 | 0.000 | 0.0089 |
| Our DFT code | r2scan | 500 | O26Th8Sc4Pd4H2 | 35.481 | 4 | −157338.32970 | 0.8690 3.1359 | −1.697 | 0.3953 |
| Our DFT code | r2scan | 500 | O26Th8Sc4Pd4 | 37.171 | 4 | −157306.90967 | 1.1897 3.5446 | −1.833 | 0.0088 |
| Our DFT code | r2scan | 500 | O26Th8Sc4Pd4H2 | 35.481 | 4 | −157338.28283 | 0.8426 3.1656 | −1.726 | 0.4297 |
| Our DFT code | r2scan | 500 | O26Th8Sc4Pd4H2 | 35.481 | 4 | −157338.02948 | 1.2205 3.3628 | −1.661 | 0.3465 |
| Our DFT code | r2scan | 500 | O26Th8Sc4Pd4H2 | 35.481 | 4 | −157337.79938 | 1.5134 3.4416 | −1.800 | 0.3341 |
| Our DFT code | r2scan | 500 | O26Th8Sc4Pd4H2 | 35.481 | 4 | −157338.35950 | 0.8965 3.2329 | −1.773 | 0.1750 |
| Our DFT code | r2scan | 500 | O26Th8Sc4Pd4H2 | 35.481 | 4 | −157338.36268 | 0.9080 3.2375 | −1.771 | 0.1999 |
| Our DFT code | r2scan | 500 | O26Th8Sc4Pd4H2 | 35.481 | 4 | −157338.36996 | 0.8860 3.2156 | −1.736 | 0.1055 |
| Our DFT code | r2scan | 500 | O26Th8Sc4Pd4H2 | 35.481 | 4 | −157338.38505 | 1.0658 3.1056 | −1.707 | 0.7446 |
| Our DFT code | r2scan | 500 | O26Th8Sc4Pd4H2 | 35.481 | 4 | −157338.31792 | 0.9093 3.2691 | −1.760 | 0.1295 |
| Our DFT code | r2scan | 500 | O26Th8Sc4Pd4H2 | 35.481 | 4 | −157338.31943 | 0.9005 3.2565 | −1.759 | 0.0854 |
| Our DFT code | r2scan | 500 | O26Th8Sc4Pd4H2 | 35.481 | 4 | −157338.32084 | 0.8967 3.2535 | −1.742 | 0.0815 |
| Our DFT code | r2scan | 500 | O26Th8Sc4Pd4H2 | 35.481 | 4 | −157338.33186 | 1.0623 3.1545 | −1.706 | 0.8143 |
| Our DFT code | r2scan | 500 | O26Th8Sc4Pd4H2 | 35.481 | 4 | −157338.35334 | 1.2248 3.0257 | −1.666 | 0.5427 |
| Our DFT code | r2scan | 500 | O26Th8Sc4Pd4H2 | 35.481 | 4 | −157338.38867 | 1.4530 2.9632 | −1.652 | 0.5616 |
| Our DFT code | r2scan | 500 | O26Th8Sc4Pd4H2 | 35.481 | 4 | −157338.40144 | 1.6493 2.8966 | −1.689 | 0.7650 |
| Our DFT code | r2scan | 500 | O26Th8Sc4Pd4H2 | 35.481 | 4 | −157338.42419 | 1.7691 2.8523 | −1.688 | 0.6241 |
| Our DFT code | r2scan | 500 | O26Th8Sc4Pd4H2 | 35.481 | 4 | −157338.42900 | 1.7622 2.8273 | −1.696 | 0.6622 |
| Our DFT code | r2scan | 500 | O26Th8Sc4Pd4H2 | 35.481 | 4 | −157338.43686 | 1.7890 2.7841 | −1.697 | 0.6868 |
| Our DFT code | r2scan | 500 | O26Th8Sc4Pd4H2 | 35.481 | 4 | −157338.81340 | 1.2169 3.5719 | −1.837 | 0.1101 |
| Our DFT code | r2scan | 500 | O26Th8Sc4Pd4H2 | 35.481 | 4 | −157338.81258 | 1.2089 3.5636 | −1.867 | 0.1761 |
| Our DFT code | r2scan | 500 | O26Th8Sc4Pd4H2 | 35.481 | 4 | −157338.81965 | 1.2161 3.5708 | −1.884 | 0.1995 |
| Our DFT code | r2scan | 500 | O26Th8Sc4Pd4H2 | 35.481 | 4 | −157338.83198 | 1.2248 3.5796 | −1.896 | 0.2205 |
| Our DFT code | r2scan | 500 | O26Th8Sc4Pd4H2 | 35.481 | 4 | −157338.85117 | 1.2329 3.5878 | −1.905 | 0.2541 |
| Our DFT code | r2scan | 500 | O26Th8Sc4Pd4H2 | 35.481 | 4 | −157338.86917 | 1.2286 3.5830 | −1.878 | 0.2682 |
| Our DFT code | r2scan | 500 | O26Th8Sc4Pd4H2 | 35.481 | 4 | −157338.86677 | 1.2296 3.5839 | −1.877 | 0.2449 |
| Our DFT code | r2scan | 500 | O26Th8Sc4Pd4H2 | 35.481 | 4 | −157338.86990 | 1.2289 3.5834 | −1.870 | 0.2655 |
| Our DFT code | r2scan | 500 | O26Th8Sc4Pd4H2 | 35.481 | 4 | −157338.87014 | 1.2219 3.5772 | −1.841 | 0.3045 |
| Our DFT code | r2scan | 500 | O26Th8Sc4Pd4H2 | 35.481 | 4 | −157338.87984 | 1.2091 3.5629 | −1.835 | 0.2818 |
| Our DFT code | r2scan | 500 | O26Th8Sc4Pd4H2 | 35.481 | 4 | −157338.87219 | 1.2226 3.5776 | −1.846 | 0.2943 |
| Our DFT code | r2scan | 500 | O26Th8Sc4Pd4H2 | 35.481 | 4 | −157338.87802 | 1.2066 3.5601 | −1.834 | 0.2682 |
| Our DFT code | r2scan | 500 | O26Th8Sc4Pd4H2 | 35.481 | 4 | −157338.87630 | 1.2037 3.5573 | −1.824 | 0.2769 |
| Our DFT code | r2scan | 500 | O26Th8Sc4Pd4H2 | 35.481 | 4 | −157338.86806 | 1.2195 3.5750 | −1.841 | 0.2967 |
| Our DFT code | r2scan | 500 | O26Th8Sc4Pd4H2 | 35.481 | 4 | −157338.89567 | 1.2253 3.5806 | −1.831 | 0.0155 |
| Our DFT code | r2scan | 500 | O26Th8Sc4Pd4H2 | 35.481 | 4 | −157338.89560 | 1.2235 3.5787 | −1.831 | 0.0139 |
| Our DFT code | r2scan | 500 | O26Th8Sc4Pd4H2 | 35.481 | 4 | −157338.45322 | 1.1925 3.0733 | −1.701 | 0.1555 |
| Our DFT code | r2scan | 500 | O26Th8Sc4Pd4H2 | 35.481 | 10 | −157338.37007 | 0.8860 3.2157 | −1.736 | 0.1054 |
| Our DFT code | r2scan | 500 | O26Th8Sc4Pd4 | 37.171 | 10 | −157306.90986 | 1.1897 3.5447 | −1.833 | 0.0086 |
| Our DFT code | r2scan | 500 | O26Th8Sc4Pd4H2 | 35.481 | 10 | −157338.89585 | 1.2253 3.5806 | −1.831 | 0.0158 |
| Our DFT code | r2scan | 500 | O26Th8Sc4Pd4H2 | 35.481 | 10 | −157338.45336 | 1.1942 3.0733 | −1.701 | 0.1553 |
